# Charges and bonding: CsZnCuF4, polymorph S32

Calculated with VASP (r²SCAN+rVV10, r²SCAN and HSE06).

The nominal charges in CsZnCuF4 are Cs +1, Zn +2, Cu +1 and F -1.

Charges and bonding of CsZnCuF4 in polymorph S32
Structure: S32 (P1), 56 atoms
Method: Bader basins of the density in r²SCAN with rVV10, by critic2

Bader charges (e) and basin volumes (Å³), as each element's mean (± is the change with lighter settings and to HSE06, and at least 0.01)
Cs: +0.91 ± 0.01, nominal charge +1, volume 32.9, sites from +0.89 to +0.91
Zn: +1.49 ± 0.02, nominal charge +2, volume 8.8, sites from +1.46 to +1.51
Cu: +0.68 ± 0.01, nominal charge +1, volume 17.1, sites from +0.63 to +0.72
F: -0.77 ± 0.01, nominal charge -1, volume 13.7, sites from -0.80 to -0.74
Nominal charges are assumed with the formula, for every polymorph alike, and need not be this structure's oxidation states

Hirshfeld charges (e), as each element's mean
Cs +0.27, Zn +0.45, Cu +0.26, F -0.25

Least density on the line between neighbours (e/Å³), as a mean, with their mean distance and the ELF there
Cu–F: 0.65 at 1.89 Å, ELF 0.14
Zn–F: 0.46 at 2.03 Å, ELF 0.11
Cu–Cu: 0.17 at 2.83 Å, ELF 0.18
Cs–F: 0.09 at 3.07 Å, ELF 0.03
Cs–Cu: 0.05 at 3.69 Å, ELF 0.04
Cs–Cs: 0.03 at 4.11 Å, ELF 0.01

Range of the smooth density's electrostatic energy at the nuclei, among each element's sites (eV; not core levels: no exchange, correlation or one-centre terms)
Cs 0.46, Zn 0.79, Cu 1.09, F 1.26

Wall time and hardware
Rough PBE steps, only to start the orbitals (for the charges), in VASP at 600 eV, 56 atoms of S32 (P1), 5 k-points, 300 bands: 217 s on 60 CPU cores (AMD EPYC)
r²SCAN+rVV10, self-consistent (for the charges), in VASP at 600 eV, 56 atoms of S32 (P1), 5 k-points, 300 bands: 402 s on 60 CPU cores (AMD EPYC)
r²SCAN+rVV10, ELF of converged orbitals (for the charges), in VASP at 600 eV, 56 atoms of S32 (P1), 5 k-points, 300 bands: 10 s on 60 CPU cores (AMD EPYC)
Rough PBE steps, only to start the orbitals (for the charges' error bars), in VASP at 500 eV, 56 atoms of S32 (P1), 4 k-points, 300 bands: 89 s on 60 CPU cores (AMD EPYC)
r²SCAN, self-consistent (for the charges' error bars), in VASP at 500 eV, 56 atoms of S32 (P1), 4 k-points, 300 bands: 128 s on 60 CPU cores (AMD EPYC)
HSE06, self-consistent from converged r²SCAN orbitals (for the charges' error bars), in VASP at 500 eV, 56 atoms of S32 (P1), 4 k-points, 255 bands: 929 s on 60 CPU cores (AMD EPYC)
Bader basins in critic2, 56 atoms of S32 (P1), grid 108×128×360: 15.6 s with 16 CPU threads (AMD EPYC)
Hirshfeld charges in critic2, 56 atoms of S32 (P1), grid 108×128×360: 34.2 s with 16 CPU threads (AMD EPYC)
